# Core levels in the ground state: BeCr2Pt2F12, polymorph S10

The nominal charges in BeCr2Pt2F12 are Be +2, Cr +3, Pt +2 and F -1.

A core electron's binding energy has two parts: the depth of its level in the ground state, and the energy that the other electrons gain as they screen the hole. Only the first is calculated here. The second differs between sites and between crystals, by as much or more, so these aren't the shifts that a spectrum would show. The levels are from r²SCAN+U, at a cutoff of 500 eV, on the structure that r²SCAN+rVV10 relaxed, and are repeated in LAK, a meta-GGA of another design, for an error bar.

No hole is made. The ground state of this crystal's supercell of 136 atoms didn't settle.

Polymorph S10 has the space group P1 and 34 atoms in its cell. Taken as metals: Pt.

Spins in S10 are collinear and opposed, the lowest order found in this cell; in CrF3 are parallel (ferromagnetic), as relaxed, which need not be the lowest order. The atoms of S10 stay where they were relaxed with parallel spins, and ± leaves out relaxing them again. U − J is 2.5 eV on Cr (set by HSE06's moment), in r²SCAN and LAK alike. The orbitals' filling isn't controlled, so a shell that can be filled in several ways need not be in the lowest, or in the same one in every run.

For reference, CrF3, PtF4, BeF2 and Pt are relaxed in the same way and put through the same calculation. They made up the lowest mixture of competing phases at 0 K in the learned potential of the structure search. DFT may favour another mixture, so a sample that split could hold other phases, with other spectra.

## BeCr2Pt2F12, polymorph S10

Within 0.02 Å its space group is P1, and its cell of 34 atoms has these vectors in Å, which fix x, y and z: a₁ = (4.4822, 0.0017, 0.0069); a₂ = (-0.0201, 4.8058, -0.0051); a₃ = (-0.7442, -0.4440, 18.7073). Each atom's number in VASP's tables for this cell (a supercell has its own), its site and its fractional coordinates are:

```
  1 Be1   0.89933 0.90503 0.93810
  2 Be2   0.40342 0.24942 0.93851
  3 F1    0.12888 0.69146 0.29029
  4 F2    0.62384 0.33439 0.28922
  5 F3    0.96253 0.23809 0.79648
  6 F4    0.44763 0.87647 0.79288
  7 F5    0.10018 0.18034 0.21609
  8 F6    0.61207 0.82327 0.22165
  9 F7    0.44379 0.37459 0.72532
 10 F8    0.92874 0.73414 0.72414
 11 F9    0.67980 0.87562 0.37103
 12 F10   0.92172 0.22592 0.65948
 13 F11   0.38625 0.41879 0.57419
 14 F12   0.88898 0.74726 0.57014
 15 F13   0.17586 0.73394 0.44304
 16 F14   0.67845 0.40785 0.43938
 17 F15   0.48507 0.39969 0.86958
 18 F16   0.58449 0.32433 0.14723
 19 F17   0.48380 0.43058 0.00581
 20 F18   0.06542 0.18805 0.93777
 21 F19   0.95264 0.73388 0.86830
 22 F20   0.11857 0.67255 0.14685
 23 F21   0.38536 0.89930 0.64337
 24 F22   0.14617 0.19714 0.35365
 25 F23   0.01834 0.74865 0.00443
 26 F24   0.56443 0.96579 0.94333
 27 Cr1   0.18745 0.05344 0.72394
 28 Cr2   0.87621 0.01253 0.28961
 29 Cr3   0.35771 0.50049 0.21939
 30 Cr4   0.70469 0.55738 0.79554
 31 Pt1   0.03232 0.39116 0.50670
 32 Pt2   0.80368 0.53921 0.07669
 33 Pt3   0.66381 0.08873 0.56833
 34 Pt4   0.39997 0.07786 0.44502
```

| Site | Atoms in the cell | Neighbours (within 1.2 times either atom's nearest, as they are or scaled by covalent radii, with no atom but hydrogen between; a cation among anions lists only those) |
| --- | --- | --- |
| Be1 | 1 | 4 F at 1.54–1.55 Å |
| Be2 | 1 | 4 F at 1.54–1.55 Å |
| F1 | 1 | 2 Cr at 1.92–1.93 Å |
| F2 | 1 | 2 Cr at 1.92–1.93 Å |
| F3 | 1 | 2 Cr at 1.92 Å |
| F4 | 1 | 2 Cr at 1.92 Å |
| F5 | 1 | 2 Cr at 1.92–1.93 Å |
| F6 | 1 | 2 Cr at 1.92 Å |
| F7 | 1 | 2 Cr at 1.92 Å |
| F8 | 1 | 2 Cr at 1.92 Å |
| F9 | 1 | 1 Cr at 1.92 Å; 1 Pt at 2.12 Å |
| F10 | 1 | 1 Cr at 1.87 Å; 1 Pt at 2.11 Å |
| F11 | 1 | 2 Pt at 1.99–2.02 Å |
| F12 | 1 | 2 Pt at 1.93–2.17 Å |
| F13 | 1 | 2 Pt at 1.93–2.17 Å |
| F14 | 1 | 2 Pt at 1.99–2.02 Å |
| F15 | 1 | 1 Be at 1.55 Å; 1 Cr at 1.90 Å |
| F16 | 1 | 1 Cr at 1.91 Å; 1 Pt at 1.98 Å |
| F17 | 1 | 1 Be at 1.54 Å; 1 Pt at 1.98 Å |
| F18 | 1 | 2 Be at 1.54–1.55 Å |
| F19 | 1 | 1 Be at 1.55 Å; 1 Cr at 1.91 Å |
| F20 | 1 | 1 Cr at 1.90 Å; 1 Pt at 1.98 Å |
| F21 | 1 | 1 Cr at 1.91 Å; 1 Pt at 2.13 Å |
| F22 | 1 | 1 Cr at 1.88 Å; 1 Pt at 2.11 Å |
| F23 | 1 | 1 Be at 1.55 Å; 1 Pt at 1.98 Å |
| F24 | 1 | 2 Be at 1.54–1.55 Å |
| Cr1 | 1 | 6 F at 1.87–1.92 Å |
| Cr2 | 1 | 6 F at 1.88–1.93 Å |
| Cr3 | 1 | 6 F at 1.90–1.93 Å |
| Cr4 | 1 | 6 F at 1.90–1.92 Å |
| Pt1 | 1 | 4 F at 1.99–2.17 Å |
| Pt2 | 1 | 4 F at 1.98–1.98 Å |
| Pt3 | 1 | 4 F at 1.93–2.13 Å |
| Pt4 | 1 | 4 F at 1.93–2.12 Å |

The ground state in r²SCAN+U, on a 5×5×2 mesh, where the highest filled level is at 2.5527 and the lowest empty one at 2.6743 eV. Its core levels, by atom, are:

```
       N       E                     dE             d eps       ncg     rms          rms(c)
DAV:  23    -0.435315566741E+03    0.22647E-05   -0.65255E-05 24608   0.893E-02
   1 F= -.43531557E+03 E0= -.43531553E+03  d E =-.795375E-04  mag=     0.0000

the core state eigenenergies are
   1-  1s   -101.5588
   2-  1s   -101.6344
   3-  1s   -666.9750
   4-  1s   -667.0000
   5-  1s   -667.0093
   6-  1s   -667.0613
   7-  1s   -666.9690
   8-  1s   -667.0202
   9-  1s   -667.0791
  10-  1s   -667.0695
  11-  1s   -667.1236
  12-  1s   -667.1707
  13-  1s   -669.1467
  14-  1s   -668.1436
  15-  1s   -668.1562
  16-  1s   -669.1513
  17-  1s   -666.9416
  18-  1s   -667.3390
  19-  1s   -667.0767
  20-  1s   -666.9056
  21-  1s   -666.9742
  22-  1s   -667.2826
  23-  1s   -667.1211
  24-  1s   -667.1668
  25-  1s   -667.1027
  26-  1s   -666.9409
  27-  1s  -5926.1232  2s   -679.0711  2p   -573.3412
  28-  1s  -5926.0686  2s   -679.0167  2p   -573.2868
  29-  1s  -5926.0710  2s   -679.0058  2p   -573.2770
  30-  1s  -5926.2597  2s   -679.2097  2p   -573.4797
  31-  1s -78607.2303  2s -13848.8254  2p -12009.8644  3s  -3270.0112  3p  -2732.9355
       3d  -2152.2980  4s   -711.6122  4p   -534.4561  4d   -318.9924  4f    -79.1567
  32-  1s -78604.5985  2s -13846.1682  2p -12007.2068  3s  -3267.3699  3p  -2730.2944
       3d  -2149.6528  4s   -708.9965  4p   -531.8420  4d   -316.3789  4f    -76.5471
  33-  1s -78607.2444  2s -13848.8504  2p -12009.8893  3s  -3270.0323  3p  -2732.9566
       3d  -2152.3204  4s   -711.6269  4p   -534.4704  4d   -319.0065  4f    -79.1688
  34-  1s -78607.2611  2s -13848.8680  2p -12009.9069  3s  -3270.0499  3p  -2732.9741
       3d  -2152.3380  4s   -711.6444  4p   -534.4879  4d   -319.0241  4f    -79.1863
```

The ground state in LAK+U, on a 5×5×2 mesh, where the highest filled level is at 2.7198 and the lowest empty one at 2.8266 eV. Its core levels, by atom, are:

```
       N       E                     dE             d eps       ncg     rms          rms(c)
DAV:  28     0.786780776747E+02    0.37026E-05   -0.47490E-06 12040   0.305E-02
   1 F= 0.78678078E+02 E0= 0.78678193E+02  d E =-.230136E-03  mag=     0.0004

the core state eigenenergies are
   1-  1s   -101.2769
   2-  1s   -101.3464
   3-  1s   -667.8519
   4-  1s   -667.8768
   5-  1s   -667.8578
   6-  1s   -667.9214
   7-  1s   -667.8231
   8-  1s   -667.8850
   9-  1s   -667.9474
  10-  1s   -667.9373
  11-  1s   -667.9683
  12-  1s   -668.0020
  13-  1s   -669.9396
  14-  1s   -668.9801
  15-  1s   -668.9917
  16-  1s   -669.9460
  17-  1s   -667.8028
  18-  1s   -668.1231
  19-  1s   -667.8805
  20-  1s   -667.7581
  21-  1s   -667.8290
  22-  1s   -668.0751
  23-  1s   -667.9638
  24-  1s   -668.0016
  25-  1s   -667.8987
  26-  1s   -667.8009
  27-  1s  -5935.2804  2s   -683.3311  2p   -578.0666
  28-  1s  -5935.2344  2s   -683.2852  2p   -578.0207
  29-  1s  -5935.2348  2s   -683.2738  2p   -578.0102
  30-  1s  -5935.4110  2s   -683.4635  2p   -578.1988
  31-  1s -78641.4781  2s -13870.1896  2p -12033.3692  3s  -3279.5418  3p  -2743.0232
       3d  -2163.6999  4s   -716.1679  4p   -538.9684  4d   -323.5301  4f    -83.0071
  32-  1s -78638.8312  2s -13867.5173  2p -12030.6966  3s  -3276.8826  3p  -2740.3643
       3d  -2161.0378  4s   -713.5287  4p   -536.3296  4d   -320.8912  4f    -80.3732
  33-  1s -78641.5148  2s -13870.2371  2p -12033.4167  3s  -3279.5837  3p  -2743.0649
       3d  -2163.7431  4s   -716.2015  4p   -539.0019  4d   -323.5640  4f    -83.0405
  34-  1s -78641.5322  2s -13870.2553  2p -12033.4349  3s  -3279.6017  3p  -2743.0830
       3d  -2163.7613  4s   -716.2194  4p   -539.0198  4d   -323.5821  4f    -83.0586
```

A level's depth is the highest filled level less its own energy:

| Site | Shell | Depth in r²SCAN (eV) | Depth in LAK (eV) |
| --- | --- | --- | --- |
| Be1 | 1s | 104.112 | 103.997 |
| Be2 | 1s | 104.187 | 104.066 |
| F1 | 1s | 669.528 | 670.572 |
| F2 | 1s | 669.553 | 670.597 |
| F3 | 1s | 669.562 | 670.578 |
| F4 | 1s | 669.614 | 670.641 |
| F5 | 1s | 669.522 | 670.543 |
| F6 | 1s | 669.573 | 670.605 |
| F7 | 1s | 669.632 | 670.667 |
| F8 | 1s | 669.622 | 670.657 |
| F9 | 1s | 669.676 | 670.688 |
| F10 | 1s | 669.723 | 670.722 |
| F11 | 1s | 671.699 | 672.659 |
| F12 | 1s | 670.696 | 671.700 |
| F13 | 1s | 670.709 | 671.712 |
| F14 | 1s | 671.704 | 672.666 |
| F15 | 1s | 669.494 | 670.523 |
| F16 | 1s | 669.892 | 670.843 |
| F17 | 1s | 669.629 | 670.600 |
| F18 | 1s | 669.458 | 670.478 |
| F19 | 1s | 669.527 | 670.549 |
| F20 | 1s | 669.835 | 670.795 |
| F21 | 1s | 669.674 | 670.684 |
| F22 | 1s | 669.719 | 670.721 |
| F23 | 1s | 669.655 | 670.618 |
| F24 | 1s | 669.494 | 670.521 |
| Cr1 | 2p | 575.894 | 580.786 |
| Cr2 | 2p | 575.839 | 580.740 |
| Cr3 | 2p | 575.830 | 580.730 |
| Cr4 | 2p | 576.032 | 580.919 |
| Pt1 | 4f | 81.709 | 85.727 |
| Pt2 | 4f | 79.100 | 83.093 |
| Pt3 | 4f | 81.722 | 85.760 |
| Pt4 | 4f | 81.739 | 85.778 |

## CrF3, a competing phase

Within 0.02 Å its space group is R-3c, and its cell of 8 atoms has these vectors in Å, which fix x, y and z: a₁ = (2.4195, 4.1907, 0.0000); a₂ = (-2.4195, 4.1907, 0.0000); a₃ = (0.0000, -2.7938, 4.4254). Each atom's number in VASP's tables for this cell (a supercell has its own), its site and its fractional coordinates are:

```
  1 F1    0.10922 0.39078 0.25000
  2 F1    0.60922 0.25000 0.75000
  3 F1    0.39078 0.75000 0.25000
  4 F1    0.89078 0.60922 0.75000
  5 F1    0.25000 0.89078 0.75000
  6 F1    0.75000 0.10922 0.25000
  7 Cr1   0.00000 0.00000 0.00000
  8 Cr1   0.50000 0.50000 0.50000
```

| Site | Atoms in the cell | Neighbours (within 1.2 times either atom's nearest, as they are or scaled by covalent radii, with no atom but hydrogen between; a cation among anions lists only those) |
| --- | --- | --- |
| F1 | 6 | 2 Cr at 1.91 Å |
| Cr1 | 2 | 6 F at 1.91 Å |

The ground state in r²SCAN+U, on a 6×6×5 mesh, where the highest filled level is at 1.0884 and the lowest empty one at 5.0549 eV. Its core levels, by atom, are:

```
       N       E                     dE             d eps       ncg     rms          rms(c)
DAV:  19    -0.749887000166E+02   -0.60495E-06   -0.16203E-06  7214   0.328E-02
   1 F= -.74988700E+02 E0= -.74988700E+02  d E =-.152624E-28  mag=     6.0000

the core state eigenenergies are
   1-  1s   -667.0050
   2-  1s   -667.0050
   3-  1s   -667.0050
   4-  1s   -667.0050
   5-  1s   -667.0050
   6-  1s   -667.0050
   7-  1s  -5926.0569  2s   -679.0133  2p   -573.2825
   8-  1s  -5926.0569  2s   -679.0133  2p   -573.2825
```

The ground state in LAK+U, on a 6×6×5 mesh, where the highest filled level is at 0.9456 and the lowest empty one at 5.4174 eV. Its core levels, by atom, are:

```
       N       E                     dE             d eps       ncg     rms          rms(c)
DAV:  21    -0.372329040719E+02    0.14762E-05   -0.17839E-06  6932   0.289E-02
   1 F= -.37232904E+02 E0= -.37232904E+02  d E =-.451253E-44  mag=     6.0000

the core state eigenenergies are
   1-  1s   -667.8626
   2-  1s   -667.8626
   3-  1s   -667.8626
   4-  1s   -667.8626
   5-  1s   -667.8626
   6-  1s   -667.8626
   7-  1s  -5935.2173  2s   -683.2771  2p   -578.0115
   8-  1s  -5935.2173  2s   -683.2771  2p   -578.0115
```

A level's depth is the highest filled level less its own energy:

| Site | Shell | Depth in r²SCAN (eV) | Depth in LAK (eV) |
| --- | --- | --- | --- |
| F1 | 1s | 668.093 | 668.808 |
| Cr1 | 2p | 574.371 | 578.957 |

## PtF4, a competing phase

Within 0.02 Å its space group is Fdd2, and its cell of 10 atoms has these vectors in Å, which fix x, y and z: a₁ = (4.6161, 0.0000, 2.7914); a₂ = (4.6161, 0.0000, -2.7914); a₃ = (0.0000, 4.7732, -2.7914). Each atom's number in VASP's tables for this cell (a supercell has its own), its site and its fractional coordinates are:

```
  1 F1    0.18841 0.56886 0.16697
  2 F1    0.26417 0.97856 0.83303
  3 F2    0.27493 0.97915 0.32997
  4 F2    0.69088 0.05504 0.67003
  5 F2    0.77085 0.47507 0.82997
  6 F2    0.69496 0.05912 0.17003
  7 F1    0.77144 0.48583 0.33303
  8 F1    0.18114 0.56159 0.66697
  9 Pt1   0.74722 0.75278 0.50000
 10 Pt1   0.99722 0.00278 0.00000
```

| Site | Atoms in the cell | Neighbours (within 1.2 times either atom's nearest, as they are or scaled by covalent radii, with no atom but hydrogen between; a cation among anions lists only those) |
| --- | --- | --- |
| F1 | 4 | 1 Pt at 1.88 Å |
| F2 | 4 | 2 Pt at 1.97–2.03 Å |
| Pt1 | 2 | 6 F at 1.88–2.03 Å |

The ground state in r²SCAN, on a 6×6×5 mesh, where the highest filled level is at 0.7437 and the lowest empty one at 2.5884 eV. Its core levels, by atom, are:

```
       N       E                     dE             d eps       ncg     rms          rms(c)
DAV:   8    -0.142042775670E+03    0.35145E-07   -0.66417E-07  4166   0.978E-03
   1 F= -.14204278E+03 E0= -.14204278E+03  d E =-.554413E-24

the core state eigenenergies are
   1-  1s   -667.3063
   2-  1s   -667.3063
   3-  1s   -669.1875
   4-  1s   -669.1875
   5-  1s   -669.1875
   6-  1s   -669.1875
   7-  1s   -667.3063
   8-  1s   -667.3063
   9-  1s -78609.0281  2s -13850.6613  2p -12011.7002  3s  -3271.8294  3p  -2734.7535
       3d  -2154.1212  4s   -713.4069  4p   -536.2493  4d   -320.7846  4f    -80.9386
  10-  1s -78609.0281  2s -13850.6613  2p -12011.7002  3s  -3271.8294  3p  -2734.7535
       3d  -2154.1212  4s   -713.4069  4p   -536.2493  4d   -320.7846  4f    -80.9386
```

The ground state in LAK, on a 6×6×5 mesh, where the highest filled level is at 0.7573 and the lowest empty one at 2.7815 eV. Its core levels, by atom, are:

```
       N       E                     dE             d eps       ncg     rms          rms(c)
DAV:  10     0.805133666654E+02    0.33713E-06   -0.17403E-07  4138   0.572E-03
   1 F= 0.80513367E+02 E0= 0.80513367E+02  d E =-.100337E-13

the core state eigenenergies are
   1-  1s   -668.2293
   2-  1s   -668.2293
   3-  1s   -670.0069
   4-  1s   -670.0069
   5-  1s   -670.0069
   6-  1s   -670.0069
   7-  1s   -668.2293
   8-  1s   -668.2293
   9-  1s -78643.3479  2s -13872.0958  2p -12035.2758  3s  -3281.4254  3p  -2744.9063
       3d  -2165.5885  4s   -718.0227  4p   -540.8234  4d   -325.3880  4f    -84.8653
  10-  1s -78643.3479  2s -13872.0958  2p -12035.2758  3s  -3281.4254  3p  -2744.9063
       3d  -2165.5885  4s   -718.0227  4p   -540.8234  4d   -325.3880  4f    -84.8653
```

A level's depth is the highest filled level less its own energy:

| Site | Shell | Depth in r²SCAN (eV) | Depth in LAK (eV) |
| --- | --- | --- | --- |
| F1 | 1s | 668.050 | 668.987 |
| F2 | 1s | 669.931 | 670.764 |
| Pt1 | 4f | 81.682 | 85.623 |

## BeF2, a competing phase

Within 0.02 Å its space group is P3221, and its cell of 9 atoms has these vectors in Å, which fix x, y and z: a₁ = (4.6276, 0.0000, 0.0000); a₂ = (-2.3138, 4.0076, 0.0000); a₃ = (0.0000, 0.0000, 5.1041). Each atom's number in VASP's tables for this cell (a supercell has its own), its site and its fractional coordinates are:

```
  1 Be1   0.45817 0.00000 0.66667
  2 Be1   0.54183 0.54183 0.00000
  3 Be1   0.00000 0.45817 0.33333
  4 F1    0.12336 0.71411 0.56164
  5 F1    0.40925 0.28589 0.77169
  6 F1    0.59075 0.87664 0.89498
  7 F1    0.28589 0.40925 0.22831
  8 F1    0.87664 0.59075 0.10502
  9 F1    0.71411 0.12336 0.43836
```

| Site | Atoms in the cell | Neighbours (within 1.2 times either atom's nearest, as they are or scaled by covalent radii, with no atom but hydrogen between; a cation among anions lists only those) |
| --- | --- | --- |
| Be1 | 3 | 4 F at 1.55–1.55 Å |
| F1 | 6 | 2 Be at 1.55–1.55 Å |

The ground state in r²SCAN, on a 6×6×5 mesh, where the highest filled level is at -3.3510 and the lowest empty one at 6.1845 eV. Its core levels, by atom, are:

```
       N       E                     dE             d eps       ncg     rms          rms(c)
DAV:   8    -0.629223033135E+02   -0.71348E-06   -0.25065E-06  1720   0.108E-02
   1 F= -.62922303E+02 E0= -.62922303E+02  d E =-.151756E-11

the core state eigenenergies are
   1-  1s   -104.1004
   2-  1s   -104.1005
   3-  1s   -104.1005
   4-  1s   -669.3964
   5-  1s   -669.3964
   6-  1s   -669.3964
   7-  1s   -669.3964
   8-  1s   -669.3964
   9-  1s   -669.3964
```

The ground state in LAK, on a 6×6×5 mesh, where the highest filled level is at -3.3643 and the lowest empty one at 5.8300 eV. Its core levels, by atom, are:

```
       N       E                     dE             d eps       ncg     rms          rms(c)
DAV:   8    -0.525339476405E+02    0.93958E-06   -0.23246E-06  1704   0.258E-02
   1 F= -.52533948E+02 E0= -.52533948E+02  d E =-.323702E-14

the core state eigenenergies are
   1-  1s   -103.9535
   2-  1s   -103.9534
   3-  1s   -103.9534
   4-  1s   -670.3935
   5-  1s   -670.3935
   6-  1s   -670.3935
   7-  1s   -670.3935
   8-  1s   -670.3935
   9-  1s   -670.3935
```

A level's depth is the highest filled level less its own energy:

| Site | Shell | Depth in r²SCAN (eV) | Depth in LAK (eV) |
| --- | --- | --- | --- |
| Be1 | 1s | 100.749 | 100.589 |
| F1 | 1s | 666.045 | 667.029 |

## Pt, a competing phase

Within 0.02 Å its space group is Fm-3m, and its cell of 1 atom has these vectors in Å, which fix x, y and z: a₁ = (0.0000, 1.9643, 1.9643); a₂ = (1.9643, 0.0000, 1.9643); a₃ = (1.9643, 1.9643, 0.0000). Each atom's number in VASP's tables for this cell (a supercell has its own), its site and its fractional coordinates are:

```
  1 Pt1   0.50000 0.50000 0.50000
```

| Site | Atoms in the cell | Neighbours (within 1.2 times either atom's nearest, as they are or scaled by covalent radii, with no atom but hydrogen between; a cation among anions lists only those) |
| --- | --- | --- |
| Pt1 | 1 | 12 Pt at 2.78 Å |

The ground state in r²SCAN, on a 15×15×15 mesh, where the Fermi level is at 10.4010 eV. Its core levels, by atom, are:

```
       N       E                     dE             d eps       ncg     rms          rms(c)
DAV:   7    -0.514105682209E+02   -0.10455E-08   -0.24752E-08  2648   0.194E-03
   1 F= -.51410568E+02 E0= -.51407032E+02  d E =-.707218E-02

the core state eigenenergies are
   1-  1s -78598.2048  2s -13839.8083  2p -12000.8466  3s  -3261.0029  3p  -2723.9273
       3d  -2143.2889  4s   -702.6143  4p   -525.4596  4d   -309.9983  4f    -70.1704
```

The ground state in LAK, on a 15×15×15 mesh, where the Fermi level is at 10.6872 eV. Its core levels, by atom, are:

```
       N       E                     dE             d eps       ncg     rms          rms(c)
DAV:   8     0.537849306047E+02    0.62057E-07   -0.38438E-08  2248   0.194E-03
   1 F= 0.53784931E+02 E0= 0.53788386E+02  d E =-.691095E-02

the core state eigenenergies are
   1-  1s -78632.0221  2s -13860.7437  2p -12023.9215  3s  -3270.1252  3p  -2733.6069
       3d  -2154.2797  4s   -706.7928  4p   -529.5964  4d   -314.1592  4f    -73.6357
```

A level's depth is the Fermi level less its own energy:

| Site | Shell | Depth in r²SCAN (eV) | Depth in LAK (eV) |
| --- | --- | --- | --- |
| Pt1 | 4f | 80.571 | 84.323 |

## Shifts

A shift is a site's depth less the mean of that element's depths in the reference, weighted by atoms.

| Line | Phase | Site | Atoms | Reference | That shell's level, without the hole (eV) |
| --- | --- | --- | --- | --- | --- |
| Be 1s | S10 | Be1 | 1 | BeF2 | +3.36 ± 0.05 |
| Be 1s | S10 | Be2 | 1 | BeF2 | +3.44 ± 0.04 |
| Be 1s | BeF2 | Be1 | 3 | BeF2 | the reference |
| F 1s | S10 | F1 | 1 | CrF3 | +1.43 ± 0.33 |
| F 1s | S10 | F2 | 1 | CrF3 | +1.46 ± 0.33 |
| F 1s | S10 | F3 | 1 | CrF3 | +1.47 ± 0.30 |
| F 1s | S10 | F4 | 1 | CrF3 | +1.52 ± 0.31 |
| F 1s | S10 | F5 | 1 | CrF3 | +1.43 ± 0.31 |
| F 1s | S10 | F6 | 1 | CrF3 | +1.48 ± 0.32 |
| F 1s | S10 | F7 | 1 | CrF3 | +1.54 ± 0.32 |
| F 1s | S10 | F8 | 1 | CrF3 | +1.53 ± 0.32 |
| F 1s | S10 | F9 | 1 | CrF3 | +1.58 ± 0.30 |
| F 1s | S10 | F10 | 1 | CrF3 | +1.63 ± 0.28 |
| F 1s | S10 | F11 | 1 | CrF3 | +3.61 ± 0.25 |
| F 1s | S10 | F12 | 1 | CrF3 | +2.60 ± 0.29 |
| F 1s | S10 | F13 | 1 | CrF3 | +2.62 ± 0.29 |
| F 1s | S10 | F14 | 1 | CrF3 | +3.61 ± 0.25 |
| F 1s | S10 | F15 | 1 | CrF3 | +1.40 ± 0.31 |
| F 1s | S10 | F16 | 1 | CrF3 | +1.80 ± 0.24 |
| F 1s | S10 | F17 | 1 | CrF3 | +1.54 ± 0.26 |
| F 1s | S10 | F18 | 1 | CrF3 | +1.36 ± 0.30 |
| F 1s | S10 | F19 | 1 | CrF3 | +1.43 ± 0.31 |
| F 1s | S10 | F20 | 1 | CrF3 | +1.74 ± 0.24 |
| F 1s | S10 | F21 | 1 | CrF3 | +1.58 ± 0.29 |
| F 1s | S10 | F22 | 1 | CrF3 | +1.63 ± 0.29 |
| F 1s | S10 | F23 | 1 | CrF3 | +1.56 ± 0.25 |
| F 1s | S10 | F24 | 1 | CrF3 | +1.40 ± 0.31 |
| F 1s | CrF3 | F1 | 6 | CrF3 | the reference |
| F 1s | PtF4 | F1 | 4 | CrF3 | -0.04 ± 0.22 |
| F 1s | PtF4 | F2 | 4 | CrF3 | +1.84 ± 0.12 |
| F 1s | BeF2 | F1 | 6 | CrF3 | -2.05 ± 0.27 |
| Cr 2p | S10 | Cr1 | 1 | CrF3 | +1.52 ± 0.31 |
| Cr 2p | S10 | Cr2 | 1 | CrF3 | +1.47 ± 0.31 |
| Cr 2p | S10 | Cr3 | 1 | CrF3 | +1.46 ± 0.31 |
| Cr 2p | S10 | Cr4 | 1 | CrF3 | +1.66 ± 0.30 |
| Cr 2p | CrF3 | Cr1 | 2 | CrF3 | the reference |
| Pt 4f | S10 | Pt1 | 1 | PtF4 | +0.03 ± 0.08 |
| Pt 4f | S10 | Pt2 | 1 | PtF4 | -2.58 ± 0.05 |
| Pt 4f | S10 | Pt3 | 1 | PtF4 | +0.04 ± 0.10 |
| Pt 4f | S10 | Pt4 | 1 | PtF4 | +0.06 ± 0.10 |
| Pt 4f | PtF4 | Pt1 | 2 | PtF4 | the reference |
| Pt 4f | Pt | Pt1 | 1 | PtF4 | -1.11 ± 0.19 |

## Wall times

Each is the whole time from the start to the converged result. Like runs can differ several times over from one machine to another.

```
VASP, r²SCAN+U, core levels, BeCr2Pt2F12 (S10), 34 atoms, 500 eV, 5×5×2 k-points: 19.6 min on 16 virtual CPU cores (AMD EPYC)
VASP, LAK+U, core levels, BeCr2Pt2F12 (S10), 34 atoms, 500 eV, 5×5×2 k-points: 37.0 min on 16 virtual CPU cores (AMD EPYC)
VASP, r²SCAN+U, core levels, CrF3, 8 atoms, 500 eV, 6×6×5 k-points: 1.2 min on 16 virtual CPU cores (AMD EPYC)
VASP, LAK+U, core levels, CrF3, 8 atoms, 500 eV, 6×6×5 k-points: 1.3 min on 16 virtual CPU cores (AMD EPYC)
VASP, r²SCAN, core levels, PtF4, 10 atoms, 500 eV, 6×6×5 k-points: 0.80 min on 16 virtual CPU cores (AMD EPYC)
VASP, LAK, core levels, PtF4, 10 atoms, 500 eV, 6×6×5 k-points: 0.90 min on 16 virtual CPU cores (AMD EPYC)
VASP, r²SCAN, core levels, BeF2, 9 atoms, 500 eV, 6×6×5 k-points: 0.47 min on 16 virtual CPU cores (AMD EPYC)
VASP, LAK, core levels, BeF2, 9 atoms, 500 eV, 6×6×5 k-points: 0.33 min on 16 virtual CPU cores (AMD EPYC)
VASP, r²SCAN, core levels, Pt, 1 atoms, 500 eV, 15×15×15 k-points: 0.22 min on 16 virtual CPU cores (AMD EPYC)
VASP, LAK, core levels, Pt, 1 atoms, 500 eV, 15×15×15 k-points: 0.28 min on 16 virtual CPU cores (AMD EPYC)
```
